# Thermoelectric transport: Li4Fe2SnBr14, polymorph F3

The nominal charges in Li4Fe2SnBr14 are Li +1, Fe +3, Sn +4 and Br -1.

Seebeck coefficient from the bands alone at 300 K, by net doping, for S18 with a gap of 1.77 eV, in μV/K (VASP, r²SCAN+U without spin–orbit coupling; BoltzTraP2; ± is the largest change with a tenth of the k-points left out)
| State | Carriers | 10¹⁸ per cm³ | 10¹⁹ | 10²⁰ | 10¹⁹, with the rate following the density of states |
| --- | --- | --- | --- | --- | --- |
| S18 | holes | +558 | +362 ± 2 | +187 | +293 |
| S18 | electrons (too heavy for band transport) | −679 | −481 ± 1 | −284 | −425 |

Spins
U − J is 2.2 eV on Fe d, as fixed by matching HSE06's moment in this compound. The moments were started parallel, as in the lowest of the calculated orders that fit this cell, and the cell ended with 10.0 μB. That state is kept at every temperature. That parts the two spins' edges by 89 meV for holes and 500 meV for electrons. Once heat disorders the moments both spins would count alike, which can double a band's effective density of states and add up to (k/e) ln 2 to the size of its Seebeck coefficient.

No power factor or zT
Neither is given for holes and electrons, since their scattering wasn't calculated.
